# Thermal expansion and heat capacity: Ga2Sb5F21, polymorph S8

The nominal charges in Ga2Sb5F21 are Ga +3, Sb +3 and F -1.

Thermal expansion and heat capacity of polymorph S8, from harmonic phonons in the learned potential
| At 300 K | Value | Error bar | The bar covers |
| --- | --- | --- | --- |
| Volume expansion, first order (10⁻⁶/K) | 90.6 | ±11.0 | supercell, mesh and strain; the two theories |
| Volume expansion, quasi-harmonic over volume (10⁻⁶/K) | 101.7 | ±11.1 | the two theories; the fit's range |
| Grüneisen parameter, αBV/Cv | 0.87 | ±0.11 | supercell, mesh and strain; the two theories |
| Cp (J/(K mol of atoms)) | 21.49 | ±0.12 | supercell, mesh and strain; the expansion's bar |
| Vibrational entropy (J/(K mol of atoms)) | 27.61 | ±0.02 | supercell, mesh and strain |
| Static bulk modulus (GPa) | 22.2 | ±0.1 | supercell, mesh and strain |
| Bulk modulus, quasi-harmonic over volume (GPa) | 19.0 | ±0.1 | the fit's range |
| Cp (J/(g K)) | 0.524 | ±0.003 | supercell, mesh and strain; the expansion's bar |
| Debye temperature of the hot limit, from the mean square frequency (K) | 606 | not calculated | nothing |

Linear expansion of S8 at 300 K, to first order (10⁻⁶/K)
| Run | Along a | Along b | Along c | Least principal value | Middle | Greatest |
| --- | --- | --- | --- | --- | --- | --- |
| Main | 34.3 | 21.4 | 26.6 | 15.0 | 35.6 | 40.0 |
| Repeated with other settings | 34.5 | 21.5 | 26.1 | 14.6 | 35.7 | 40.4 |

Against temperature
| T (K) | Volume expansion, first order (10⁻⁶/K) | Volume expansion, quasi-harmonic over volume (10⁻⁶/K) | Cp, first order (J/(g K)) | Bulk modulus, quasi-harmonic over volume (GPa) |
| --- | --- | --- | --- | --- |
| 100 | 66.6 | 69.7 | 0.282 | 20.9 |
| 200 | 84.9 | 91.7 | 0.445 | 20.0 |
| 300 | 90.6 | 101.7 | 0.524 | 19.0 |
| 400 | 92.9 | 108.6 | 0.566 | 18.0 |
| 600 | 94.7 | 120.8 | 0.607 | 16.1 |

Sources of the error bar on the first-order volume expansion of S8, added in quadrature
| Source | Arithmetic | Change (10⁻⁶/K) |
| --- | --- | --- |
| supercell, mesh and strain | 90.75 − 90.62 | 0.13 |
| the two theories | 101.66 − 90.62 | 11.04 |

Limits and warnings
No bar covers anharmonicity beyond the quasi-harmonic level or the functional's error.
With the force constants interpolated between the supercell's own wave vectors, S8 has imaginary modes down to 0.25i THz, which are left out of any sum that meets them. At q = (−1/15, 1/15, 1/15) in the conventional cell's reciprocal axes, interpolation gives 0.25i THz, and a supercell that holds that wave vector gives 0.27 THz. So that mode is an artefact of the interpolation.
In S8 49% of the rms force at 600 K isn't harmonic, so its values at that temperature and above are rough.
No separate long-range electric term is added to the phonons, so the splitting of longitudinal from transverse optical modes is missing at Γ and rough near it.
Values above room temperature assume that the phase survives.

Wall time and hardware
The relaxation and the phonons at rest, under strain and at each volume, with their tests, in the learned potential, for S8 (28 atoms in the cell): 80 s on one H100 and 20 CPU cores, both shared with up to five other calculations.
